# Phonons of CrI3 in DFT: Lu2Cr3I12F3

Calculated with VASP (r²SCAN+rVV10) and phonopy.

## The displacements

| Run | Atom | Displacement (Å) | Energy above the undisplaced cell (meV) | Restoring force over displacement (eV/Å²) | Electronic steps |
| --- | --- | --- | --- | --- | --- |
| 1 | Cr 1 | 0.0000 −0.0154 −0.0128 | 1.75 | 8.983 | 23 |
| 2 | I 9 | 0.0000 −0.0154 −0.0128 | 1.05 | 5.914 | 21 |
| 3 | I 9 | 0.0133 −0.0077 0.0128 | 1.15 | 4.970 | 23 |
| 4 | I 9 | −0.0133 −0.0077 0.0128 | 0.56 | 2.730 | 21 |
| 5 | Cr 1 | −0.0000 0.0154 0.0128 | 1.93 | 8.848 | 23 |
| 6 | I 9 | −0.0000 0.0154 0.0128 | 1.33 | 5.650 | 23 |
| 7 | I 9 | −0.0133 0.0077 −0.0128 | 0.96 | 5.258 | 21 |
| 8 | I 9 | 0.0133 0.0077 −0.0128 | 0.59 | 2.742 | 21 |

## The run that the report quotes

```
DAV:  17    -0.736680236494E+03   -0.13821E-04   -0.83785E-05 10384   0.104E-01    0.348E-02
DAV:  18    -0.736680238336E+03   -0.18419E-05   -0.31316E-05  8608   0.708E-02    0.192E-02
DAV:  19    -0.736680256773E+03   -0.18437E-04   -0.45137E-06  5312   0.239E-02    0.104E-02
DAV:  20    -0.736680249382E+03    0.73909E-05   -0.25058E-06  5048   0.159E-02    0.408E-03
DAV:  21    -0.736680248270E+03    0.11125E-05   -0.12127E-06  4432   0.169E-02    0.254E-03
DAV:  22    -0.736680246381E+03    0.18885E-05   -0.10786E-06  4312   0.101E-02    0.134E-03
DAV:  23    -0.736680246897E+03   -0.51569E-06   -0.77614E-07  4128   0.143E-02
   1 F= -.73668025E+03 E0= -.73668025E+03  d E =-.709407E-15  mag=    24.0001
```

```
  FREE ENERGIE OF THE ION-ELECTRON SYSTEM (eV)
  ---------------------------------------------------
  free  energy   TOTEN  =      -736.68024690 eV

  energy  without entropy=     -736.68024690  energy(sigma->0) =     -736.68024690
 POSITION                                       TOTAL-FORCE (eV/Angst)
 -----------------------------------------------------------------------------------
      0.00000     -4.00261      3.32196        -0.000217      0.139440      0.105271
      0.00000     -7.97450      9.98698         0.000229     -0.000018     -0.007087
      3.45306     -9.96812      3.33477        -0.000209     -0.002490     -0.008057
     -3.45305     -9.96812      3.33477        -0.000554     -0.001592     -0.007932
     -0.00000     -7.97449     -3.33477        -0.004534     -0.012617      0.014882
     -0.00000    -11.96174      3.31743        -0.000053      0.000662      0.008880
      3.45305     -5.98087      3.31743         0.009113      0.002486      0.019464
     -3.45306     -5.98087      3.31743        -0.004152     -0.004639      0.010332
      2.24597     -4.10159      4.89066        -0.021443     -0.014617     -0.027520
     -4.66014     -4.10159      4.89066        -0.004325     -0.004064     -0.007372
     -1.20709     -6.09522     -1.76154        -0.004804     -0.002958     -0.006250
     -1.20709    -10.08246      4.89066        -0.004170     -0.004904     -0.006264
      2.23104     -7.86877     -1.76154        -0.000863      0.006497     -0.006370
      2.23104    -11.85601      4.89066        -0.001531      0.005930     -0.006800
      5.68410     -5.87514      4.89066        -0.001434      0.005160     -0.007383
     -1.22201     -5.87514      4.89066        -0.003372     -0.007138     -0.009331
     -1.02396     -9.95950     -1.76154         0.026128     -0.036942     -0.041041
     -1.02396    -13.94675      4.89066         0.006070     -0.002352     -0.006261
      2.42909     -7.96588      4.89066         0.005472     -0.000724     -0.006530
     -4.47702     -7.96588      4.89066         0.005518     -0.001498     -0.006316
     -2.23104     -4.09297      1.76154        -0.013653     -0.013091     -0.013892
     -2.23104     -8.08022      8.41375         0.001227     -0.005966      0.005236
      1.22201    -10.07384      1.76154         0.001704     -0.006527      0.005469
     -5.68410    -10.07384      1.76154         0.002516     -0.005893      0.004837
      1.02396     -2.00224      1.76154        -0.008460     -0.010552      0.001807
      1.02396     -5.98948      8.41375        -0.005804      0.000931      0.005229
      4.47702     -7.98311      1.76154        -0.006813      0.002643      0.004967
     -2.42909     -7.98311      1.76154        -0.005955      0.002455      0.005262
      4.66014    -11.84739      1.76154         0.003921      0.004946      0.005524
     -2.24597    -11.84739      1.76154         0.004527      0.004321      0.006333
      1.20709     -5.86652      1.76154         0.020583     -0.040987     -0.034936
      1.20709     -9.85377      8.41375         0.005338      0.004098      0.005847
 -----------------------------------------------------------------------------------
    total drift:                               -0.000720      0.006698      0.003068
```

## Frequencies at the wave vectors that the supercell holds, in THz

(0.500, 0.500, 0.500): 0.99 1.25 1.29 1.75 2.00 2.07 2.08 2.28 2.37 2.46 2.68 3.11 3.13 3.26 3.37 3.43 3.70 3.79 6.19 6.46 6.62 7.03 7.13 7.28

Further known sources of error: the phonons' missing dipole–dipole term.
